# A comparison of magnetic orders under pressure for S473: Mn2Si3S9O

Its self-consistent runs, the preliminary ones and those for corrections included. Energies and band edges depend on the cutoff and k-points, and different programs and functionals share no zero
| Program | Functional | Cutoff (eV) | Cell | Å³/atom | k-points | Energy (eV) | Pressure (GPa) | Largest force (eV/Å) |
| --- | --- | --- | --- | --- | --- | --- | --- | --- |
| Our DFT code | r2scan+rvv10 (spin) | 500 | Mn2Si3O1S9 | 20.716 | 43 | −18448.57626 | −0.019 | 0.0022 |
| Our DFT code | r2scan+rvv10 (spin) | 500 | Mn2Si3O1S9 | 20.925 | 43 | −18448.56825 | −0.364 | 0.0020 |
| Our DFT code | r2scan+rvv10 (spin) | 500 | Mn2Si3O1S9 | 20.925 | 43 | −18448.57548 | −0.168 | 0.0006 |
| Our DFT code | r2scan+rvv10 (spin) | 500 | Mn2Si3O1S9 | 20.925 | 43 | −18448.55936 | −0.564 | 0.0009 |
| Our DFT code | r2scan+rvv10 (spin) | 500 | Mn2Si3O1S9 | 20.716 | 43 | −18448.57606 | −0.027 | 0.0006 |
| Our DFT code | r2scan+rvv10 (spin) | 500 | Mn2Si3O1S9 | 20.306 | 43 | −18448.56478 | 0.464 | 0.0007 |
| Our DFT code | r2scan+rvv10 (spin) | 500 | Mn2Si3O1S9 | 21.135 | 43 | −18448.57034 | −0.427 | 0.0013 |
| Our DFT code | r2scan+rvv10 (spin) | 500 | Mn2Si3O1S9 | 20.306 | 43 | −18448.56481 | 0.469 | 0.0008 |
| Our DFT code | r2scan+rvv10 (spin) | 500 | Mn2Si3O1S9 | 21.135 | 43 | −18448.57033 | −0.433 | 0.0013 |
| Our DFT code | r2scan+rvv10 (spin) | 500 | Mn4Si6O2S18 | 20.306 | 21 | −36897.12960 | 0.469 | 0.0008 |
| Our DFT code | r2scan+rvv10 (spin) | 500 | Mn4Si6O2S18 | 20.716 | 21 | −36897.15253 | −0.019 | 0.0022 |
| Our DFT code | r2scan+rvv10 (spin) | 500 | Mn4Si6O2S18 | 21.135 | 21 | −36897.14066 | −0.433 | 0.0013 |
| Our DFT code | r2scan+rvv10 (spin) | 500 | Mn4Si6O2S18 | 20.306 | 21 | −36897.12961 | 0.469 | 0.0008 |
| Our DFT code | r2scan+rvv10 (spin) | 500 | Mn4Si6O2S18 | 20.716 | 21 | −36897.15254 | −0.020 | 0.0022 |
| Our DFT code | r2scan+rvv10 (spin) | 500 | Mn4Si6O2S18 | 21.135 | 21 | −36897.14067 | −0.433 | 0.0013 |
